# Excerpts of the DFT runs: Tb2H5Cl

Calculated with VASP (r²SCAN+rVV10).

The nominal charges in Tb2H5Cl are Tb +3, H -1 and Cl -1.

VASP, the last line of OSZICAR for every state that had DFT:
polymorph S1, state S1, 48 atoms: 1 F= -.56113437E+03 E0= -.56113437E+03  d E =-.214774E-23
    E0 / atoms = -561.13437 / 48 = -11.69030 eV
polymorph S2, state S2, 48 atoms: 1 F= -.56112778E+03 E0= -.56112778E+03  d E =-.150186E-16
    E0 / atoms = -561.12778 / 48 = -11.69016 eV
polymorph S4, state S4, 64 atoms: 1 F= -.74799156E+03 E0= -.74799156E+03  d E =-.395984E-11
    E0 / atoms = -747.99156 / 64 = -11.68737 eV
polymorph S5, state S5, 64 atoms: 1 F= -.74798874E+03 E0= -.74798874E+03  d E =-.414832E-14
    E0 / atoms = -747.98874 / 64 = -11.68732 eV
polymorph S6, state S6, 64 atoms: 1 F= -.74798806E+03 E0= -.74798806E+03  d E =-.382722E-20
    E0 / atoms = -747.98806 / 64 = -11.68731 eV
polymorph S12, state S12, 64 atoms: 1 F= -.74771965E+03 E0= -.74771828E+03  d E =-.273744E-02
    E0 / atoms = -747.71828 / 64 = -11.68310 eV
polymorph S11, state S11, 64 atoms: 1 F= -.74769480E+03 E0= -.74769449E+03  d E =-.629838E-03
    E0 / atoms = -747.69449 / 64 = -11.68273 eV
polymorph S13, state S13, 48 atoms: 1 F= -.56069671E+03 E0= -.56069632E+03  d E =-.770187E-03
    E0 / atoms = -560.69632 / 48 = -11.68117 eV
polymorph S16, state S16, 64 atoms: 1 F= -.74743039E+03 E0= -.74743037E+03  d E =-.357184E-04
    E0 / atoms = -747.43037 / 64 = -11.67860 eV
polymorph S289, state S289, 64 atoms: 1 F= -.74577220E+03 E0= -.74576521E+03  d E =-.139907E-01
    E0 / atoms = -745.76521 / 64 = -11.65258 eV
The same for the competing phases that are in no reaction up to 1200 K:
Tb, 2 atoms: 1 F= -.61956924E+02 E0= -.61951491E+02  d E =-.108654E-01
    E0 / atoms = -61.95149 / 2 = -30.97575 eV
    E0 / atoms = -55.74307 / 4 = -13.93577 eV

VASP's OSZICAR for state S1:
       N       E                     dE             d eps       ncg     rms          rms(c)
DAV:   1    -0.561159291612E+03   -0.56116E+03   -0.74413E+00  6288   0.838E+00    0.453E+00
DAV:   2    -0.561152664721E+03    0.66269E-02   -0.16965E-01  7600   0.108E+00    0.309E+00
DAV:   3    -0.561135697578E+03    0.16967E-01   -0.10687E-01  6896   0.713E-01    0.416E-01
DAV:   4    -0.561134605188E+03    0.10924E-02   -0.68557E-03  7056   0.248E-01    0.326E-01
DAV:   5    -0.561134439379E+03    0.16581E-03   -0.37734E-03  7280   0.144E-01    0.955E-02
DAV:   6    -0.561134385183E+03    0.54196E-04   -0.99662E-04  6664   0.830E-02    0.641E-02
DAV:   7    -0.561134372359E+03    0.12824E-04   -0.99636E-05  5624   0.210E-02
   1 F= -.56113437E+03 E0= -.56113437E+03  d E =-.214774E-23

VASP's OUTCAR for state S1, positions and forces, with the atoms in the order H H H H H H H H H H H H H H H H H H H H H H H H H H H H H H Cl Cl Cl Cl Cl Cl Tb Tb Tb Tb Tb Tb Tb Tb Tb Tb Tb Tb:
 POSITION                                       TOTAL-FORCE (eV/Angst)
 -----------------------------------------------------------------------------------
      5.32518      3.69032      9.84593        -0.000421     -0.000437     -0.007428
      7.44693      3.53067      8.78009         0.004194     -0.008731     -0.002570
      7.51398      3.76877      4.27563        -0.005963     -0.005216      0.001597
      8.51772      5.53412      6.11665         0.000226      0.000384      0.006466
      6.27197      5.51383      5.48215        -0.000967      0.005061      0.004445
      6.59983      5.51667      7.57394         0.004984     -0.002032     -0.001580
      6.32508      5.58764     12.08060         0.002951     -0.006533     -0.002134
      8.51746      5.53459      3.33575        -0.000121      0.000058      0.008704
      7.47102      3.81458     10.87758        -0.003801     -0.003685     -0.007135
      5.32554      3.69021     12.80586         0.000108      0.000382     -0.002877
      2.13264      1.84687     10.13972        -0.000062     -0.000263      0.006517
      4.12641      1.93292      8.78014        -0.010303     -0.000375     -0.001944
      4.29758      1.75620      4.27558        -0.000958      0.008919      0.001584
      5.32528      3.69074      6.82779         0.000193     -0.000236      0.002527
      3.27349      3.59995      5.48218        -0.004289     -0.004223      0.004824
      3.10637      3.88133      7.57431         0.000359      0.006338     -0.001906
      3.18358      3.60809     12.08087         0.001038      0.003647     -0.001807
      5.32500      3.69124      3.63662        -0.000067     -0.000575      0.001251
      4.36028      1.76904     10.87763        -0.001419      0.006234     -0.007172
      2.13296      1.84695     12.98193         0.000037     -0.000051     -0.005072
      8.51751      5.53336      9.47020         0.000719      0.000788     -0.001607
      4.40265      5.60814      8.78059         0.004972      0.007421     -0.002306
      4.16349      5.54773      4.27556         0.008056     -0.001489      0.001558
      2.13283      1.84738      6.80558        -0.000499      0.000910     -0.004955
      6.43034      1.95955      5.48167         0.004791     -0.002309      0.004763
      6.26929      1.67322      7.57390        -0.005132     -0.002519     -0.002636
      6.46781      1.87585     12.08113        -0.005693      0.000099     -0.001998
      2.13247      1.84804      3.60571        -0.000297     -0.000138      0.003098
      4.14418      5.48622     10.87821         0.005492     -0.000576     -0.007488
      8.51796      5.53335     12.73161        -0.000083      0.000186     -0.002389
      7.42949      3.65707      1.49120         0.001325      0.001339     -0.001167
      6.41258      5.51123     14.86903        -0.000207     -0.000759      0.000175
      4.24234      1.88614      1.49064         0.000072     -0.004007     -0.001875
      3.20496      3.72032     14.86952         0.002465      0.000929     -0.000093
      4.30231      5.53190      1.48907        -0.003580     -0.000228     -0.001602
      6.35949      1.83798     14.87208        -0.000058      0.002221     -0.000019
      6.39861      5.54408      9.82902        -0.016298      0.012335      0.017284
      6.40415      5.53551      3.26619        -0.012450     -0.001746     -0.012007
      7.45895      3.68023     13.09282        -0.000127      0.007269      0.009682
      7.46210      3.71246      6.52569         0.004925     -0.003954     -0.005446
      3.18289      3.69288      9.82942        -0.001622     -0.019922      0.015022
      3.18819      3.70401      3.26628         0.007982     -0.009995     -0.011437
      4.25029      1.84743     13.09301         0.007058     -0.004394      0.009217
      4.27545      1.82939      6.52586        -0.004366     -0.002007     -0.005915
      6.39360      1.83352      9.82879         0.020212      0.008732      0.014513
      6.38226      1.83443      3.26575         0.005006      0.012261     -0.012256
      4.26743      5.54274     13.09353        -0.007072     -0.003918      0.009529
      4.23833      5.53066      6.52649        -0.001310      0.004808     -0.005937
 -----------------------------------------------------------------------------------
    total drift:                               -0.000419      0.000287     -0.000297
